# Thermal conductivity of the lattice: Zn3BP3O12, polymorph S13

The nominal charges in Zn3BP3O12 are Zn +2, B +3, P +5 and O -2.

Thermal conductivity of the lattice of polymorph S13, from three-phonon and isotope scattering in the learned potential (phono3py, relaxation times, with the terms between branches)
| T (K) | Mean over directions (W/(m K)) | Share from coherence between branches |
| --- | --- | --- |
| 100 | 6.99 | 1% |
| 200 | 3.20 | 7% |
| 300 | 2.33 | 16% |
| 600 | 1.69 | 39% |
| 900 | 1.52 | 53% |

At 300 K, in W/(m K)
| Mean | Error bar | Along a | Along b | Along c | Mean with 30 nm grains |
| --- | --- | --- | --- | --- | --- |
| 2.3 | ±0.7 | 2.75 | 1.94 | 2.34 | 1.52 |

Sources of the error bar of S13, added in quadrature
| Source | Arithmetic | Change (W/(m K)) |
| --- | --- | --- |
| Mesh, carried on to an endless one | (2.327 − 2.071)/(∛(378/140) − 1) | 0.652 |
| Range of the constants | 1.814 − 2.071 | −0.257 |

Diffusivity κ/C and effusivity √(κC) of S13, from the mean conductivity and the harmonic heat capacity
| T (K) | κ (W/(m K)) | C (MJ/(m³ K)) | Diffusivity (mm²/s) | Effusivity (W √s/(m² K)) |
| --- | --- | --- | --- | --- |
| 100 | 6.99 | 0.930 | 7.52 | 2550 |
| 300 | 2.33 | 2.34 | 0.993 | 2340 |
| 600 | 1.69 | 3.19 | 0.529 | 2320 |

The modes of S13 at 300 K, with medians weighted by the heat carried as particles
| Median frequency (THz) | Speed (km/s) | Lifetime (ps) | Mean free path (nm) |
| --- | --- | --- | --- |
| 1.7 | 2.89 | 7.3 | 23 |

Anharmonicity of S13
| T (K) | Width ÷ frequency, capped at 100%, mean by heat capacity | Heat capacity in overdamped modes | Anharmonic share of the rms force |
| --- | --- | --- | --- |
| 100 | 0.8% | 0.0% | 18% |
| 300 | 2.5% | 0.0% | 21% |
| 600 | 4.5% | 0.0% | 27% |

Limits and warnings
The bar is the mean's alone, and covers the mesh and the range of the third-order constants, but those constants weren't tested against DFT for S13. It doesn't cover the harmonic supercell's size, four-phonon scattering, the shift of frequencies with temperature or defects, which may matter more.
In S13 a coarser mesh changes the value at 300 K by −11%, so it isn't converged to better than that.
For Zn in S13 47% of the rms force isn't harmonic at 600 K, so that element's motion is rough from there.
No separate long-range electric term is added to the phonons, so the splitting of longitudinal from transverse optical modes is missing at Γ and rough near it.
The values are for a perfect crystal, and assume that the phase survives at each temperature.

Wall time and hardware
The test of anharmonicity, the third-order constants and phono3py's three runs, in the learned potential, for S13 (19 atoms in the cell): 722 s on one H100 and 20 CPU cores, both shared with up to five other calculations.


